# Thermal expansion and heat capacity: MgCu2Se3O8, polymorph S4

The nominal charges in MgCu2Se3O8 are Mg +2, Cu +1, Se +4 and O -2.

Thermal expansion and heat capacity of polymorph S4, from harmonic phonons in the learned potential
| At 300 K | Value | Error bar | The bar covers |
| --- | --- | --- | --- |
| Volume expansion, first order (10⁻⁶/K) | 34.3 | ±6.7 | supercell, mesh and strain; the two theories |
| Volume expansion, quasi-harmonic over volume (10⁻⁶/K) | 40.6 | ±6.3 | the two theories; the fit's range |
| Grüneisen parameter, αBV/Cv | 0.63 | ±0.13 | supercell, mesh and strain; the two theories |
| Cp (J/(K mol of atoms)) | 19.25 | ±0.05 | supercell, mesh and strain; the expansion's bar |
| Vibrational entropy (J/(K mol of atoms)) | 23.40 | ±0.01 | supercell, mesh and strain |
| Static bulk modulus (GPa) | 43.2 | ±0.1 | supercell, mesh and strain |
| Bulk modulus, quasi-harmonic over volume (GPa) | 38.9 | ±0.3 | the fit's range |
| Cp (J/(g K)) | 0.522 | ±0.001 | supercell, mesh and strain; the expansion's bar |
| Debye temperature of the hot limit, from the mean square frequency (K) | 813 | not calculated | nothing |

Linear expansion of S4 at 300 K, to first order (10⁻⁶/K)
| Run | Along a | Along b | Along c | Least principal value | Middle | Greatest |
| --- | --- | --- | --- | --- | --- | --- |
| Main | 19.6 | 8.5 | 5.9 | 1.7 | 11.8 | 20.9 |
| Repeated with other settings | 23.1 | 8.2 | 5.3 | 1.5 | 11.3 | 23.9 |

Against temperature
| T (K) | Volume expansion, first order (10⁻⁶/K) | Volume expansion, quasi-harmonic over volume (10⁻⁶/K) | Cp, first order (J/(g K)) | Bulk modulus, quasi-harmonic over volume (GPa) |
| --- | --- | --- | --- | --- |
| 100 | 20.0 | 23.4 | 0.265 | 41.2 |
| 200 | 30.2 | 34.9 | 0.430 | 40.1 |
| 300 | 34.3 | 40.6 | 0.522 | 38.9 |
| 400 | 36.4 | 44.3 | 0.577 | 37.6 |
| 600 | 38.2 | 50.0 | 0.632 | 34.8 |
| 900 | 39.1 | 58.5 | 0.665 | 30.6 |

Sources of the error bar on the first-order volume expansion of S4, added in quadrature
| Source | Arithmetic | Change (10⁻⁶/K) |
| --- | --- | --- |
| supercell, mesh and strain | 36.74 − 34.34 | 2.40 |
| the two theories | 40.63 − 34.34 | 6.29 |

Limits and warnings
No bar covers anharmonicity beyond the quasi-harmonic level or the functional's error.
With the force constants interpolated between the supercell's own wave vectors, S4 has imaginary modes down to 0.23i THz, which are left out of any sum that meets them. At q = (0, −1/8, −1/8) in the conventional cell's reciprocal axes, interpolation gives 0.23i THz, and a supercell that holds that wave vector gives 0.35 THz. So that mode is an artefact of the interpolation.
For Mg in S4 43% of the rms force isn't harmonic at 600 K, so that element's motion is rough from there.
No separate long-range electric term is added to the phonons, so the splitting of longitudinal from transverse optical modes is missing at Γ and rough near it.
Values above room temperature assume that the phase survives.

Wall time and hardware
The relaxation and the phonons at rest, under strain and at each volume, with their tests, in the learned potential, for S4 (56 atoms in the cell): 390 s on one H100 and 20 CPU cores, both shared with up to five other calculations.
